# The study of a defect in HSE06 for S3: TlPd2Cl5

Its self-consistent runs, the preliminary ones and those for corrections included. Energies and band edges depend on the cutoff and k-points, and different programs and functionals share no zero. A gap that is reported also takes in k-points off these meshes
| Program | Functional | Cutoff (eV) | Cell | Å³/atom | k-points | Energy (eV) | Band edges on its mesh (eV) | Pressure (GPa) | Largest force (eV/Å) |
| --- | --- | --- | --- | --- | --- | --- | --- | --- | --- |
| Our DFT code | r2scan+rvv10 | 500 | Tl2Pd4Cl10 | 23.811 | 18 | −61688.45669 | 5.4531 6.5808 | 0.016 | 0.0285 |
| Our DFT code | r2scan+rvv10 | 500 | Tl2Pd4Cl10 | 23.782 | 18 | −61688.45722 | 5.4642 6.5903 | 0.000 | 0.0004 |
| Our DFT code | r2scan+rvv10 | 500 | Tl2Pd4Cl10 | 23.782 | 61 | −61688.45729 | 5.4513 6.5390 | 0.000 | 0.0005 |
| Our DFT code | r2scan (the frozen core as stored) | 500 | Tl2Pd4Cl10 | 23.782 | 18 | −61708.16487 | 5.4747 6.6103 | 1.039 | 0.0217 |
| Our DFT code | r2scan (the frozen core as stored) | 500 | Tl2Pd4Cl10 | 23.782 | 61 | −61708.16493 | 5.4620 6.5571 | 1.039 | 0.0218 |
| Our DFT code | r2scan (the frozen core as stored) | 500 | Tl2Pd4Cl10 | 23.782 | 61 | −61708.16493 | 5.4620 6.5571 |  |  |
| Our DFT code | hse06 (the frozen core as stored) | 500 | Tl2Pd4Cl10 | 23.782 | 14 | −61609.12583 | 4.7531 7.0567 |  |  |
| Our DFT code | r2scan (the frozen core as stored) | 500 | Tl2Pd4Cl10 | 23.782 | 31 | −61708.16494 | 5.4705 6.5711 | 1.039 | 0.0218 |
| VASP | r2scan | 330 | Tl2Pd4Cl10 | 23.782 | 31 | −271.26412 |  | 0.721 | 0.0371 |
| VASP | r2scan+rvv10 | 330 | Tl2Pd4Cl10 | 23.782 | 31 | −267.20332 |  | −0.241 | 0.0169 |
| Our DFT code | r2scan | 500 | Tl2Pd4Cl10 | 23.782 | 18 | −61708.18905 | 5.4788 6.6156 | 1.063 | 0.0183 |
| Our DFT code | r2scan | 500 | Tl2Pd4Cl10 | 23.782 | 61 | −61708.18911 | 5.4659 6.5623 | 1.063 | 0.0183 |
| Our DFT code | r2scan | 500 | Tl2Pd4Cl10 | 23.782 | 18 | −61708.18905 | 5.4788 6.6155 |  |  |
| Our DFT code | r2scan | 500 | Tl2Pd4Cl10 | 23.782 | 18 | −61708.18905 | 5.4788 6.6156 |  |  |
| Our DFT code | r2scan | 500 | Tl2Pd4Cl10 | 23.782 | 37 | −61708.18909 | 5.4749 6.6079 |  |  |

Its other runs
| Program | Run | Functional | Cutoff or basis | Atoms | k-mesh | Charge | Energy (eV) | Levels round the gap (eV) |
| --- | --- | --- | --- | --- | --- | --- | --- | --- |
| VASP | supercell | pbesol | 300 eV | 48 | one point |  | −176.51972 | 2.409 2.461 3.490 3.675 |
| VASP | supercell | pbesol | 300 eV | 48 | one point | +1 | −183.71130 | 2.451 2.495 3.517 3.703 |
| VASP | supercell | pbesol | 300 eV | 48 | one point | -1 | −176.64766 | 2.572 3.548 3.768 3.819 |
| VASP | supercell | pbesol | 300 eV | 48 | one point | -1 | −176.64639 | 2.568 3.545 3.765 3.818 |
| VASP | supercell | pbesol | 300 eV | 48 | one point | -1 | −176.64736 | 2.580 3.547 3.766 3.817 |
| VASP | supercell | pbesol | 300 eV | 48 | one point | -1 | −176.64532 | 2.574 3.546 3.765 3.814 |
| VASP | supercell | pbesol | 300 eV | 48 | one point | -1 | −176.64591 | 2.567 3.547 3.767 3.820 |
| VASP | supercell | pbesol | 300 eV | 48 | one point |  | −180.20351 | 2.520 3.502 3.707 3.759; 2.505 2.544 3.567 3.762 |
| VASP | supercell | pbesol | 300 eV | 48 | one point |  | −180.20151 | 2.521 3.501 3.707 3.759; 2.509 2.545 3.566 3.762 |
| VASP | supercell | r2scan+rvv10 | 330 eV | 48 | one point |  | −801.62147 | 2.499 2.539 3.739 3.913 |
| VASP | supercell | r2scan+rvv10 | 330 eV | 48 | one point | +1 | −783.27820 | 2.493 2.530 3.719 3.893 |
| VASP | supercell distorted for a carrier | pbesol | 300 eV | 48 | one point | +1 | −183.51665 | 2.402 2.513 3.307 3.569 |
| VASP | supercell distorted for a carrier | pbesol | 300 eV | 48 | one point | +1 | −183.50346 | 2.405 2.520 3.296 3.569 |
| VASP | supercell distorted for a carrier | pbesol | 300 eV | 48 | one point | +1 | −183.47906 | 2.434 2.490 3.240 3.597 |
| VASP | supercell distorted for a carrier | pbesol | 300 eV | 48 | one point | +1 | −183.51435 | 2.438 2.485 3.300 3.585 |
| VASP | supercell distorted for a carrier | r2scan+rvv10 | 330 eV | 48 | one point | +1 | −783.03629 | 2.476 2.528 3.373 3.787 |
| VASP | supercell distorted for a carrier | r2scan+rvv10 | 330 eV | 48 | one point | +1 | −783.03193 | 2.446 2.554 3.413 3.753 |
| VASP | supercell | pbesol | 300 eV | 48 | one point | +1 | −183.71249 | 2.449 2.495 3.517 3.701 |
| VASP | supercell | pbesol | 300 eV | 48 | one point | +1 | −183.71206 | 2.449 2.494 3.518 3.701 |
| VASP | supercell | hse06 | 330 eV | 48 | one point | +1 | −209.64636 | 1.667 1.746 4.184 4.371 |
| VASP | supercell | hse06 | 330 eV | 48 | one point |  | −202.25339 | 1.683 1.760 4.207 4.394 |
| VASP | supercell | hse06 | 330 eV | 48 | one point |  | −205.77875 | 2.157 3.346 4.185 4.336; 2.087 2.472 4.173 4.346 |
